# Powder patterns and thermal motion: CaCu5P4O16, polymorph S29

DFT here is VASP in r²SCAN+rVV10.

The nominal charges in CaCu5P4O16 are Ca +2, Cu +2, P +5 and O -2.

Conventional cell of polymorph S29 at 300 K, from DFT's static cell and the learned potential's expansion by zero-point and thermal motion together
| Space group | a (Å) | b | c | α (°) | β | γ |
| --- | --- | --- | --- | --- | --- | --- |
| P-1 | 5.356 | 7.254 | 15.646 | 100.5 | 90.5 | 102.2 |

Its highest X-ray peaks from 2θ = 3.1° to 70°, simulated for a wavelength of 1.5406 Å and lines 0.12° wide, each given by the reflection that adds the most at its top, and how far the learned potential's own cell would shift that
| h k l | d (Å) | 2θ (°) | Peak's height (highest = 100) | Shift in 2θ (°) |
| --- | --- | --- | --- | --- |
| 1 0 2 | 4.225 | 21.01 | 58 | −0.05 |
| 1 −1 4 | 3.102 | 28.76 | 49 | −0.09 |
| 1 1 −4 | 2.914 | 30.66 | 97 | −0.01 |
| 0 2 −4 | 2.863 | 31.22 | 57 | −0.08 |
| −1 2 2 | 2.842 | 31.46 | 100 | −0.10 |
| 2 0 0 | 2.614 | 34.28 | 75 | −0.05 |

Mean square displacements in S29 at 300 K, in the learned potential (Å²)
| O | P | Ca | Cu |
| --- | --- | --- | --- |
| 0.0076 | 0.0046 | 0.0077 | 0.0082 |

Limits and warnings
Texture, absorption, anomalous scattering and diffuse scattering are left out.
The neutron pattern is the nuclei's alone, with no magnetic lines.
No separate long-range electric term is added to the phonons, so the splitting of longitudinal from transverse optical modes is missing at Γ and rough near it.
